# A pull to the peak of the stress for F1-1: KRbTa3AuO9

Its self-consistent runs, the preliminary ones and those for corrections included. Energies and band edges depend on the cutoff and k-points, and different programs and functionals share no zero. A gap that is reported also takes in k-points off these meshes
| Program | Functional | Cutoff (eV) | Cell | Å³/atom | k-points | Energy (eV) | Band edges on its mesh (eV) | Pressure (GPa) | Largest force (eV/Å) |
| --- | --- | --- | --- | --- | --- | --- | --- | --- | --- |
| Our DFT code | r2scan+rvv10 | 500 | Rb4K4Au4Ta12O36 | 15.542 | 7 | −211735.23075 | 7.8861 10.2878 | −0.003 | 0.0091 |
| Our DFT code | r2scan+rvv10 | 500 | Rb4K4Au4Ta12O36 | 15.542 | 26 | −211735.23069 | 7.8875 10.2878 | −0.003 | 0.0091 |
| Our DFT code | r2scan+rvv10 | 500 | Rb4K4Au4Ta12O36 | 15.610 | 10 | −211735.19747 | 7.8262 10.2692 | −0.398 | 0.0018 |
| Our DFT code | r2scan+rvv10 | 500 | Rb4K4Au4Ta12O36 | 15.766 | 10 | −211735.15625 | 7.7114 10.1259 | −1.256 | 0.0011 |
| Our DFT code | r2scan+rvv10 | 500 | Rb4K4Au4Ta12O36 | 15.766 | 10 | −211735.15516 | 7.7056 10.1272 | −1.270 | 0.0009 |
| Our DFT code | r2scan+rvv10 | 500 | Rb4K4Au4Ta12O36 | 15.609 | 10 | −211735.17535 | 7.8294 10.2638 | −0.411 | 0.0021 |
| Our DFT code | r2scan+rvv10 | 500 | Rb4K4Au4Ta12O36 | 15.609 | 10 | −211735.18667 | 7.8277 10.2759 | −0.416 | 0.0013 |
| Our DFT code | r2scan+rvv10 | 500 | Rb4K4Au4Ta12O36 | 15.609 | 10 | −211735.15769 | 7.8534 10.2590 | −0.650 | 0.0004 |
| Our DFT code | r2scan+rvv10 | 500 | Rb4K4Au4Ta12O36 | 15.620 | 10 | −211735.20484 | 7.8004 10.2642 | −0.296 | 0.0010 |
| Our DFT code | r2scan+rvv10 | 500 | Rb4K4Au4Ta12O36 | 15.843 | 10 | −211734.83722 | 7.5498 10.1285 | −1.045 | 0.0011 |
| Our DFT code | r2scan+rvv10 | 500 | Rb4K4Au4Ta12O36 | 15.855 | 10 | −211734.83828 | 7.5432 10.1200 | −1.107 | 0.0012 |
| Our DFT code | r2scan+rvv10 | 500 | Rb4K4Au4Ta12O36 | 16.141 | 10 | −211733.80482 | 7.2418 9.9418 | −1.766 | 0.0042 |
| Our DFT code | r2scan+rvv10 | 500 | Rb4K4Au4Ta12O36 | 16.172 | 10 | −211733.81385 | 7.2248 9.9181 | −1.909 | 0.0093 |
| Our DFT code | r2scan+rvv10 | 500 | Rb4K4Au4Ta12O36 | 16.169 | 10 | −211733.81465 | 7.2279 9.9201 | −1.887 | 0.0106 |
| Our DFT code | r2scan+rvv10 | 500 | Rb4K4Au4Ta12O36 | 16.454 | 10 | −211732.47273 | 6.9736 9.6557 | −1.939 | 0.0066 |
| Our DFT code | r2scan+rvv10 | 500 | Rb4K4Au4Ta12O36 | 16.488 | 10 | −211732.47554 | 6.9542 9.6317 | −2.052 | 0.0048 |
| Our DFT code | r2scan+rvv10 | 500 | Rb4K4Au4Ta12O36 | 16.779 | 10 | −211731.23041 | 6.7510 9.3426 | −1.466 | 0.0028 |
| Our DFT code | r2scan+rvv10 | 500 | Rb4K4Au4Ta12O36 | 16.857 | 10 | −211731.26065 | 6.6937 9.3123 | −1.613 | 0.0065 |
| Our DFT code | r2scan+rvv10 | 500 | Rb4K4Au4Ta12O36 | 16.882 | 10 | −211731.27181 | 6.6718 9.3132 | −1.590 | 0.0090 |
| Our DFT code | r2scan+rvv10 | 500 | Rb4K4Au4Ta12O36 | 16.890 | 10 | −211731.27692 | 6.6609 9.3144 | −1.571 | 0.0060 |
| Our DFT code | r2scan+rvv10 | 500 | Rb4K4Au4Ta12O36 | 16.332 | 10 | −211733.16066 | 7.0828 9.7785 | −2.101 | 0.0059 |
| Our DFT code | r2scan+rvv10 | 500 | Rb4K4Au4Ta12O36 | 16.637 | 10 | −211731.81765 | 6.8428 9.4862 | −1.791 | 0.0095 |
| Our DFT code | r2scan+rvv10 | 500 | Rb4K4Au4Ta12O36 | 16.681 | 10 | −211731.82252 | 6.8156 9.4642 | −1.928 | 0.0043 |
| Our DFT code | r2scan+rvv10 | 500 | Rb4K4Au4Ta12O36 | 16.585 | 10 | −211732.14113 | 6.8831 9.5478 | −2.011 | 0.0026 |
